# A search for the first reaction for S2: K3TaNbRuO9

Its self-consistent runs, the preliminary ones and those for corrections included. Energies and band edges depend on the cutoff and k-points, and different programs and functionals share no zero
| Program | Functional | Cutoff (eV) | Cell | Å³/atom | k-points | Energy (eV) | Pressure (GPa) | Largest force (eV/Å) |
| --- | --- | --- | --- | --- | --- | --- | --- | --- |
| VASP | r2scan+rvv10 (spin) | 500 | K1Nb1O3 | 13.095 | 16 | −65.56003 |  | 0.2388 |
| VASP | r2scan+rvv10 | 600 | K1Nb1O3 | 12.877 | 12 | −65.57891 | 0.092 | 0.0191 |
| VASP | r2scan+rvv10 | 600 | K1Nb1O3 | 12.877 | 58 | −65.58123 | 0.087 | 0.0522 |
| VASP | r2scan+rvv10 (spin) | 500 | K4Ru4O12 | 12.959 | 8 | −230.00231 |  | 1.0168 |
| VASP | r2scan+rvv10 | 600 | K4Ru4O12 | 12.900 | 8 | −230.11108 | −0.011 | 0.0075 |
| VASP | r2scan+rvv10 | 600 | K4Ru4O12 | 12.900 | 21 | −230.07662 | 0.029 | 0.0884 |
| VASP | r2scan+rvv10 (spin) | 500 | K4Ru4O12 | 12.900 | 10 | −229.99069 |  | 0.1852 |
| VASP | r2scan+rvv10 | 500 | K4Ru4O12 | 12.900 | 10 | −229.99069 |  | 0.1873 |
| VASP | r2scan+rvv10 (spin) | 500 | K4Ru4O12 | 12.900 | 10 | −230.72428 |  | 1.0348 |
| VASP | r2scan+rvv10 (spin) | 500 | K4Ru4O12 | 12.900 | 10 | −230.32019 |  | 1.1472 |
| VASP | r2scan+rvv10 (spin) | 500 | K4Ru4O12 | 12.900 | 10 | −229.99069 |  | 0.1865 |
| VASP | r2scan+rvv10 (spin) | 500 | K8Ru8O24 | 12.900 | 16 | −460.47542 |  | 1.5211 |
| VASP | r2scan+rvv10 | 500 | K4Ru4O12 | 12.900 | 14 | −230.01980 |  | 0.0838 |
| VASP | r2scan+rvv10 (spin) | 500 | K8Ru8O24 | 12.900 | 16 | −460.03873 |  | 0.0813 |
| VASP | r2scan+rvv10 (spin) | 600 | K4Ru4O12 | 12.961 | 8 | −230.53245 | −0.061 | 0.0338 |
| VASP | r2scan+rvv10 (spin) | 600 | K4Ru4O12 | 12.995 | 6 | −230.86012 | −0.007 | 0.0162 |
| VASP | r2scan+rvv10 (spin) | 600 | K8Ru8O24 | 13.038 | 6 | −460.95816 | 0.028 | 0.0076 |
| VASP | r2scan+rvv10 (spin) | 500 | K1Ta1O3 | 12.738 | 10 | −91.10489 |  | 0.0000 |
| VASP | r2scan+rvv10 | 600 | K1Ta1O3 | 12.627 | 8 | −91.10720 | 0.061 | 0.0000 |
| VASP | r2scan+rvv10 | 600 | K1Ta1O3 | 12.627 | 28 | −91.11709 | 0.030 | 0.0000 |
| VASP | r2scan+rvv10 (spin) | 500 | Ru1Pt8 | 15.140 | 9 | −433.35494 |  | 0.1018 |
| VASP | r2scan+rvv10 (spin) | 600 | Ru1Pt8 | 15.135 | 15 | −433.55477 | 0.015 | 0.0026 |
| VASP | r2scan+rvv10 | 500 | Ru1Pt8 | 15.135 | 26 | −433.05199 |  | 0.0868 |
| VASP | r2scan+rvv10 (spin) | 500 | Ru1Pt8 | 15.135 | 26 | −433.36940 |  | 0.0144 |
| VASP | r2scan+rvv10 (spin) | 500 | Ru1Pt8 | 15.135 | 26 | −433.36942 |  | 0.0135 |
| VASP | r2scan+rvv10 (spin) | 500 | Ru2Pt16 | 15.135 | 34 | −866.41565 |  | 0.0745 |
| VASP | r2scan+rvv10 (spin) | 500 | Ru1Pt8 | 15.135 | 31 | −433.33024 |  | 0.0294 |
| VASP | r2scan+rvv10 (spin) | 500 | Ru2Pt16 | 15.135 | 18 | −866.50204 |  | 0.0381 |
| VASP | r2scan+rvv10 (spin) | 500 | Ru2Pt16 | 15.135 | 23 | −866.57722 |  | 0.0494 |
| VASP | r2scan+rvv10 (spin) | 600 | Ru1Pt8 | 15.135 | 42 | −433.42638 | −0.440 | 0.0180 |
| VASP | r2scan+rvv10 (spin) | 500 | K2Pt6O8 | 12.190 | 6 | −382.27680 |  | 0.0000 |
| VASP | r2scan+rvv10 | 600 | K2Pt6O8 | 12.019 | 8 | −382.30529 | −0.030 | 0.0000 |
| VASP | r2scan+rvv10 (spin) | 500 | K2Pt6O8 | 12.019 | 10 | −382.24170 |  | 0.0000 |
| VASP | r2scan+rvv10 | 500 | K2Pt6O8 | 12.019 | 10 | −382.22686 |  | 0.0000 |
| VASP | r2scan+rvv10 (spin) | 500 | K2Pt6O8 | 12.019 | 19 | −382.22595 |  | 0.0002 |
| VASP | r2scan+rvv10 (spin) | 500 | K2Pt6O8 | 12.019 | 18 | −382.23965 |  | 0.0023 |
| VASP | r2scan+rvv10 (spin) | 600 | K2Pt6O8 | 12.019 | 19 | −382.40727 | −0.024 | 0.0000 |
| VASP | r2scan+rvv10 (spin) | 600 | K2Pt6O8 | 12.019 | 19 | −382.40727 | −0.063 | 0.0000 |
| VASP | r2scan+rvv10 (spin) | 500 | K16Ru8O32 | 15.800 | 4 | −599.20693 |  | 0.9042 |
| VASP | r2scan+rvv10 (spin) | 600 | K16Ru8O32 | 15.541 | 4 | −600.11095 | −0.010 | 0.0179 |
| VASP | r2scan+rvv10 (spin) | 600 | K16Ru8O32 | 15.541 | 22 | −600.11244 | 0.004 | 0.0180 |
| VASP | r2scan+rvv10 | 500 | K16Ru8O32 | 15.541 | 8 | −596.23169 |  | 0.8808 |
| VASP | r2scan+rvv10 (spin) | 500 | K16Ru8O32 | 15.541 | 8 | −599.99505 |  | 0.0290 |
| VASP | r2scan+rvv10 (spin) | 500 | K16Ru8O32 | 15.541 | 8 | −600.24951 |  | 0.1663 |
| VASP | r2scan+rvv10 (spin) | 500 | K16Ru8O32 | 15.541 | 8 | −600.24385 |  | 0.1661 |
| VASP | r2scan+rvv10 (spin) | 500 | K16Ru8O32 | 15.541 | 8 | −599.99565 |  | 0.0284 |
| VASP | r2scan+rvv10 (spin) | 500 | K16Ru8O32 | 15.541 | 8 | −600.24771 |  | 0.1664 |
| VASP | r2scan+rvv10 (spin) | 500 | K16Ru8O32 | 15.541 | 8 | −599.99635 |  | 0.0282 |
| VASP | r2scan+rvv10 (spin) | 600 | K16Ru8O32 | 15.541 | 10 | −600.36465 | −0.274 | 0.1733 |
| VASP | r2scan+rvv10 (spin) | 500 | K6Pt4O8 | 17.983 | 8 | −321.36973 |  | 0.1262 |
| VASP | r2scan+rvv10 (spin) | 600 | K6Pt4O8 | 17.557 | 9 | −321.43682 | −0.008 | 0.0268 |
| VASP | r2scan+rvv10 | 500 | K6Pt4O8 | 17.557 | 26 | −321.31564 |  | 0.0826 |
| VASP | r2scan+rvv10 (spin) | 500 | K6Pt4O8 | 17.557 | 26 | −321.41696 |  | 0.0239 |
| VASP | r2scan+rvv10 (spin) | 500 | K6Pt4O8 | 17.557 | 26 | −321.31568 |  | 0.0817 |
| VASP | r2scan+rvv10 (spin) | 500 | K6Pt4O8 | 17.557 | 26 | −321.41295 |  | 0.0397 |
| VASP | r2scan+rvv10 (spin) | 500 | K12Pt8O16 | 17.557 | 20 | −642.81971 |  | 0.0315 |
| VASP | r2scan+rvv10 (spin) | 600 | K6Pt4O8 | 17.557 | 40 | −321.43639 | 0.012 | 0.0219 |
| VASP | r2scan+rvv10 (spin) | 500 | K2Ta1Nb1O6 | 12.782 | 12 | −156.63288 |  | 0.0736 |
| VASP | r2scan+rvv10 | 600 | K2Ta1Nb1O6 | 12.655 | 9 | −156.63969 | 0.014 | 0.0073 |
| VASP | r2scan+rvv10 | 600 | K2Ta1Nb1O6 | 12.655 | 30 | −156.66327 | 0.000 | 0.0042 |
| VASP | r2scan+rvv10 (spin) | 500 | K4Ta3Nb1O12 | 12.767 | 5 | −338.87024 |  | 0.0249 |
| VASP | r2scan+rvv10 | 600 | K4Ta3Nb1O12 | 12.642 | 4 | −338.79997 | 0.046 | 0.0093 |
| VASP | r2scan+rvv10 | 600 | K4Ta3Nb1O12 | 12.642 | 16 | −338.89680 | 0.005 | 0.0047 |
